# Optical properties: LiAgH2O2, polymorph S3

The nominal charges in LiAgH2O2 are Li +1, Ag +1, H +1 and O -2.

Optical properties of LiAgH2O2 in polymorph S3
Structure: S3 (P21/c), 24 atoms
Method: independent electrons in r²SCAN+rVV10, shifted by 1.04 eV to HSE06's gap
Left out: excitons, local fields (not in the ±; a field response has them), transitions that need a phonon, spin–orbit coupling in the spectrum, bands over 29 eV up
Not converged: absorption just above the light bands' edge (too low), and so its onset and a film's efficiency


VASP, static dielectric tensor before the shift
     E(ev)        X           Y           Z          XY          YZ          ZX
    0.000000    3.691567    4.163522    4.038158    0.000000    0.000000   -0.061302

VASP, HSE06's levels at the band edges (eV)
 k-point    11 :      -0.5000    0.0000    0.5000
  band No.  band energies     occupation
     71       1.2555      2.00000
     72       1.2555      2.00000
     73       5.4721      0.00000
     74       5.4721      0.00000
 k-point     1 :       0.0000    0.0000    0.0000
  band No.  band energies     occupation
     71       0.7424      2.00000
     72       0.9035      2.00000
     73       4.3707      0.00000
     74       5.7053      0.00000

Direct transitions in r²SCAN+rVV10, with oscillator strengths f along x, y, z
lowest: 2.391 eV at Γ, (Ag d 66% and O p 29%) → (Ag d 46%, O p 22%, O s 17% and Ag s 11%), f = 0.0000, 0.0000, 0.0000
lowest with f ≥ 0.05: 2.544 eV at Γ, (Ag d 68% and O p 27%) → (Ag d 46%, O p 22%, O s 17% and Ag s 11%), f = 0.0981, 0.0000, 0.0057

First and highest prominent peaks of the mean ε₂ below 13 eV
5.46 eV: 8.72, Ag d → O p 21% and Ag d → Ag d 15%

Colour of daylight after 10 µm (CIELAB)
after the shift: L* 100, a* 0, b* 0
with no shift: L* 98, a* -18, b* 79

Values (± is the change between k-meshes, and at least the last digit)
Gap in r²SCAN+rVV10 (eV): 2.07
Gap in HSE06 (eV): 3.12 ± 0.01
Least direct gap after the shift (eV): 3.43 ± 0.01
Gap in HSE06 with r²SCAN's spin–orbit change (eV): 3.11 ± 0.01
Mean electronic permittivity after the shift: 3.57 ± 0.01
Most that the missing bands could add to it, by the sum rule: 0.55
Mean permittivity with no shift: 3.96
Mean index at 589 nm: 1.952 ± 0.002
Birefringence at 589 nm without local fields: 0.122 ± 0.001
Abbe number: 19 ± 1
Energy at which absorption first reaches 1 per µm (eV): 4.33 ± 0.01
Absorption 0.5 eV above the least direct gap (1/µm): 0.3 ± 0.1
Exciton's radius in the hydrogen model (Å): 5.0 (under the model's least radius, 8; binding: no value)
Ideal solar efficiency of a 500 nm film (%): 0.2 ± 0.1
Solar limit of a perfect absorber with the same gap (%): 3.3 ± 0.1



Wall time and hardware
Rough PBE steps, only to start the orbitals (for the spectrum), in VASP at 600 eV, 24 atoms of S3 (P21/c), 33 k-points, 94 bands: 99 s on 16 CPU cores (AMD EPYC)
r²SCAN+rVV10, self-consistent (for the spectrum), in VASP at 600 eV, 24 atoms of S3 (P21/c), 33 k-points, 94 bands: 175 s on 16 CPU cores (AMD EPYC)
r²SCAN+rVV10, dielectric function at the held density (for the spectrum), in VASP at 600 eV, 24 atoms of S3 (P21/c), 42 k-points, 152 bands: 295 s on 16 CPU cores (AMD EPYC)
r²SCAN+rVV10, dielectric function at the held density (for the spectrum), in VASP at 600 eV, 24 atoms of S3 (P21/c), 104 k-points, 160 bands: 690 s on 16 CPU cores (AMD EPYC)
r²SCAN+rVV10, dipoles at single k-points at the held density (for the spectrum), in VASP at 600 eV, 24 atoms of S3 (P21/c), 2 k-points, 112 bands: 23 s on 16 CPU cores (AMD EPYC)
Rough PBE steps, only to start the orbitals (for HSE06's gap), in VASP at 500 eV, 24 atoms of S3 (P21/c), 10 k-points, 94 bands: 24 s on 16 CPU cores (AMD EPYC)
r²SCAN, self-consistent (for HSE06's gap), in VASP at 500 eV, 24 atoms of S3 (P21/c), 10 k-points, 94 bands: 53 s on 16 CPU cores (AMD EPYC)
r²SCAN, continued with the band edges' points (for HSE06's gap), in VASP at 500 eV, 24 atoms of S3 (P21/c), 11 k-points, 94 bands: 60 s on 16 CPU cores (AMD EPYC)
HSE06, self-consistent from converged r²SCAN orbitals (for HSE06's gap), in VASP at 500 eV, 24 atoms of S3 (P21/c), 11 k-points, 80 bands: 1364 s on 16 CPU cores (AMD EPYC)
Rough PBE steps, only to start the orbitals (for the error bar of HSE06's gap), in VASP at 500 eV, 24 atoms of S3 (P21/c), 8 k-points, 94 bands: 19 s on 16 CPU cores (AMD EPYC)
r²SCAN, self-consistent (for the error bar of HSE06's gap), in VASP at 500 eV, 24 atoms of S3 (P21/c), 8 k-points, 94 bands: 33 s on 16 CPU cores (AMD EPYC)
r²SCAN, continued with the band edges' points (for the error bar of HSE06's gap), in VASP at 500 eV, 24 atoms of S3 (P21/c), 8 k-points, 94 bands: 44 s on 16 CPU cores (AMD EPYC)
HSE06, self-consistent from converged r²SCAN orbitals (for the error bar of HSE06's gap), in VASP at 500 eV, 24 atoms of S3 (P21/c), 8 k-points, 80 bands: 392 s on 16 CPU cores (AMD EPYC)
Rough PBE steps, only to start the orbitals (for the spin–orbit change), in VASP at 500 eV, 24 atoms of S3 (P21/c), 8 k-points, 94 bands: 18 s on 16 CPU cores (AMD EPYC)
r²SCAN, self-consistent (for the spin–orbit change), in VASP at 500 eV, 24 atoms of S3 (P21/c), 8 k-points, 94 bands: 39 s on 16 CPU cores (AMD EPYC)
r²SCAN, continued with the band edges' points (for the spin–orbit change), in VASP at 500 eV, 24 atoms of S3 (P21/c), 8 k-points, 94 bands: 51 s on 16 CPU cores (AMD EPYC)
Rough PBE steps, only to start the orbitals of spinors (for the spin–orbit change), in VASP at 500 eV, 24 atoms of S3 (P21/c), 8 k-points, 188 bands: 73 s on 16 CPU cores (AMD EPYC)
r²SCAN with spin–orbit coupling, self-consistent (for the spin–orbit change), in VASP at 500 eV, 24 atoms of S3 (P21/c), 8 k-points, 188 bands: 121 s on 16 CPU cores (AMD EPYC)
r²SCAN with spin–orbit coupling, continued with the band edges' points (for the spin–orbit change), in VASP at 500 eV, 24 atoms of S3 (P21/c), 8 k-points, 188 bands: 184 s on 16 CPU cores (AMD EPYC)

Further known sources of error: the limited number of empty bands.
